# Tests for magnetic moments: Ba5Mg4Br18

The nominal charges in Ba5Mg4Br18 are Ba +2, Mg +2 and Br -1.

Our DFT code, spin-polarised r²SCAN, polymorph S19, seeded moments: parallel (some lines and columns)
Crystal: 54 atoms, lattice volume = 1823.879 Å³
Starting moments: Σ|m| = 54 μB on 54 of 54 sites
SCF iter   1: F=-175696.901020 eV  dr2=3.66e1  M=0.000 μB ∫|m|=4.012 μB
SCF iter   2: F=-175707.812022 eV  dr2=1.54e1  M=0.000 μB ∫|m|=2.769 μB
SCF iter   9: F=-175714.053813 eV  dr2=3.93e-5  M=0.000 μB ∫|m|=0.155 μB
SCF iter  16: F=-175714.054267 eV  dr2=2.94e-10  M=0.000 μB ∫|m|=0.000 μB
SCF converged after 16 iterations
Magnetization: 0.0000 μB (216.0000 up, 216.0000 down)
Absolute magnetization: 0.0000 μB (∫|ρ↑−ρ↓|, with the PAW one-centre terms)
E sigma→0 (E₀):  -175714.054267 eV

Our DFT code, spin-polarised r²SCAN, polymorph S19, seeded moments: opposed 1 (some lines and columns)
Crystal: 54 atoms, lattice volume = 1823.879 Å³
Starting moments: Σ|m| = 54 μB on 54 of 54 sites
SCF iter   1: F=-175696.611243 eV  dr2=3.64e1  M=0.000 μB ∫|m|=4.997 μB
SCF iter   2: F=-175707.460111 eV  dr2=1.55e1  M=0.000 μB ∫|m|=3.707 μB
SCF iter   9: F=-175714.053319 eV  dr2=3.69e-5  M=0.000 μB ∫|m|=0.202 μB
SCF iter  16: F=-175714.054267 eV  dr2=3.97e-10  M=0.000 μB ∫|m|=0.000 μB
SCF converged after 16 iterations
Magnetization: 0.0000 μB (216.0000 up, 216.0000 down)
Absolute magnetization: 0.0000 μB (∫|ρ↑−ρ↓|, with the PAW one-centre terms)
E sigma→0 (E₀):  -175714.054267 eV

Our DFT code, spin-polarised r²SCAN, polymorph S19, seeded moments: opposed 2 (some lines and columns)
Crystal: 54 atoms, lattice volume = 1823.879 Å³
Starting moments: Σ|m| = 54 μB on 54 of 54 sites
SCF iter   1: F=-175696.789935 eV  dr2=3.62e1  M=0.000 μB ∫|m|=4.830 μB
SCF iter   2: F=-175707.478798 eV  dr2=1.55e1  M=0.000 μB ∫|m|=3.544 μB
SCF iter   9: F=-175714.053395 eV  dr2=3.81e-5  M=0.000 μB ∫|m|=0.194 μB
SCF iter  16: F=-175714.054267 eV  dr2=3.86e-10  M=0.000 μB ∫|m|=0.000 μB
SCF converged after 16 iterations
Magnetization: 0.0000 μB (216.0000 up, 216.0000 down)
Absolute magnetization: 0.0000 μB (∫|ρ↑−ρ↓|, with the PAW one-centre terms)
E sigma→0 (E₀):  -175714.054267 eV

Our DFT code, spin-polarised r²SCAN, polymorph S2, seeded moments: parallel (some lines and columns)
Crystal: 54 atoms, lattice volume = 1752.165 Å³
Starting moments: Σ|m| = 54 μB on 54 of 54 sites
SCF iter   1: F=-175697.455448 eV  dr2=3.62e1  M=0.000 μB ∫|m|=3.900 μB
SCF iter   2: F=-175708.215079 eV  dr2=1.52e1  M=0.000 μB ∫|m|=2.653 μB
SCF iter   9: F=-175714.466381 eV  dr2=4.53e-5  M=0.000 μB ∫|m|=0.154 μB
SCF iter  16: F=-175714.466832 eV  dr2=4.60e-10  M=0.000 μB ∫|m|=0.000 μB
SCF converged after 16 iterations
Magnetization: 0.0000 μB (216.0000 up, 216.0000 down)
Absolute magnetization: 0.0001 μB (∫|ρ↑−ρ↓|, with the PAW one-centre terms)
E sigma→0 (E₀):  -175714.466832 eV

Our DFT code, spin-polarised r²SCAN, polymorph S2, seeded moments: opposed 1 (some lines and columns)
Crystal: 54 atoms, lattice volume = 1752.165 Å³
Starting moments: Σ|m| = 54 μB on 54 of 54 sites
SCF iter   1: F=-175696.992735 eV  dr2=3.61e1  M=0.000 μB ∫|m|=5.049 μB
SCF iter   2: F=-175707.783251 eV  dr2=1.54e1  M=0.000 μB ∫|m|=3.740 μB
SCF iter   9: F=-175714.465800 eV  dr2=4.42e-5  M=0.000 μB ∫|m|=0.209 μB
SCF iter  16: F=-175714.466832 eV  dr2=5.90e-10  M=0.000 μB ∫|m|=0.000 μB
SCF converged after 16 iterations
Magnetization: 0.0000 μB (216.0000 up, 216.0000 down)
Absolute magnetization: 0.0001 μB (∫|ρ↑−ρ↓|, with the PAW one-centre terms)
E sigma→0 (E₀):  -175714.466832 eV

Our DFT code, spin-polarised r²SCAN, polymorph S2, seeded moments: opposed 2 (some lines and columns)
Crystal: 54 atoms, lattice volume = 1752.165 Å³
Starting moments: Σ|m| = 54 μB on 54 of 54 sites
SCF iter   1: F=-175697.142047 eV  dr2=3.60e1  M=0.000 μB ∫|m|=4.933 μB
SCF iter   2: F=-175707.911457 eV  dr2=1.53e1  M=0.000 μB ∫|m|=3.607 μB
SCF iter   9: F=-175714.465877 eV  dr2=4.57e-5  M=0.000 μB ∫|m|=0.201 μB
SCF iter  16: F=-175714.466832 eV  dr2=5.75e-10  M=0.000 μB ∫|m|=0.000 μB
SCF converged after 16 iterations
Magnetization: 0.0000 μB (216.0000 up, 216.0000 down)
Absolute magnetization: 0.0001 μB (∫|ρ↑−ρ↓|, with the PAW one-centre terms)
E sigma→0 (E₀):  -175714.466832 eV

Our DFT code, spin-polarised r²SCAN, polymorph S3, seeded moments: parallel (some lines and columns)
Crystal: 54 atoms, lattice volume = 1699.634 Å³
Starting moments: Σ|m| = 54 μB on 54 of 54 sites
SCF iter   1: F=-175688.573190 eV  dr2=4.86e1  M=0.000 μB ∫|m|=3.981 μB
SCF iter   2: F=-175703.476579 eV  dr2=2.25e1  M=0.000 μB ∫|m|=2.688 μB
SCF iter   9: F=-175714.265725 eV  dr2=1.08e-4  M=0.000 μB ∫|m|=0.153 μB
SCF iter  16: F=-175714.266192 eV  dr2=8.20e-10  M=0.000 μB ∫|m|=0.000 μB
SCF converged after 16 iterations
Magnetization: 0.0000 μB (216.0000 up, 216.0000 down)
Absolute magnetization: 0.0001 μB (∫|ρ↑−ρ↓|, with the PAW one-centre terms)
E sigma→0 (E₀):  -175714.266192 eV

Our DFT code, spin-polarised r²SCAN, polymorph S3, seeded moments: opposed 1 (some lines and columns)
Crystal: 54 atoms, lattice volume = 1699.634 Å³
Starting moments: Σ|m| = 54 μB on 54 of 54 sites
SCF iter   1: F=-175688.125452 eV  dr2=4.84e1  M=0.000 μB ∫|m|=5.479 μB
SCF iter   2: F=-175703.159968 eV  dr2=2.26e1  M=0.000 μB ∫|m|=3.954 μB
SCF iter   9: F=-175714.265096 eV  dr2=9.88e-5  M=0.000 μB ∫|m|=0.213 μB
SCF iter  17: F=-175714.266192 eV  dr2=2.84e-10  M=0.000 μB ∫|m|=0.000 μB
SCF converged after 17 iterations
Magnetization: 0.0000 μB (216.0000 up, 216.0000 down)
Absolute magnetization: 0.0001 μB (∫|ρ↑−ρ↓|, with the PAW one-centre terms)
E sigma→0 (E₀):  -175714.266192 eV

Our DFT code, spin-polarised r²SCAN, polymorph S3, seeded moments: opposed 2 (some lines and columns)
Crystal: 54 atoms, lattice volume = 1699.634 Å³
Starting moments: Σ|m| = 54 μB on 54 of 54 sites
SCF iter   1: F=-175688.136017 eV  dr2=4.85e1  M=0.000 μB ∫|m|=5.250 μB
SCF iter   2: F=-175703.219440 eV  dr2=2.25e1  M=0.000 μB ∫|m|=3.769 μB
SCF iter   9: F=-175714.265214 eV  dr2=9.75e-5  M=0.000 μB ∫|m|=0.202 μB
SCF iter  17: F=-175714.266192 eV  dr2=2.36e-10  M=0.000 μB ∫|m|=0.000 μB
SCF converged after 17 iterations
Magnetization: 0.0000 μB (216.0000 up, 216.0000 down)
Absolute magnetization: 0.0001 μB (∫|ρ↑−ρ↓|, with the PAW one-centre terms)
E sigma→0 (E₀):  -175714.266192 eV

Our DFT code, spin-polarised r²SCAN, polymorph S4, seeded moments: parallel (some lines and columns)
Crystal: 27 atoms, lattice volume = 820.908 Å³
Starting moments: Σ|m| = 27 μB on 27 of 27 sites
SCF iter   1: F=-87848.881685 eV  dr2=1.72e1  M=0.000 μB ∫|m|=1.954 μB
SCF iter   2: F=-87853.863536 eV  dr2=7.52e0  M=0.000 μB ∫|m|=1.317 μB
SCF iter   9: F=-87857.013372 eV  dr2=1.10e-5  M=0.000 μB ∫|m|=0.075 μB
SCF iter  16: F=-87857.013588 eV  dr2=7.53e-11  M=0.000 μB ∫|m|=0.000 μB
SCF converged after 16 iterations
Magnetization: 0.0000 μB (108.0000 up, 108.0000 down)
Absolute magnetization: 0.0000 μB (∫|ρ↑−ρ↓|, with the PAW one-centre terms)
E sigma→0 (E₀):  -87857.013588 eV

Our DFT code, spin-polarised r²SCAN, polymorph S4, seeded moments: opposed 1 (some lines and columns)
Crystal: 27 atoms, lattice volume = 820.908 Å³
Starting moments: Σ|m| = 27 μB on 27 of 27 sites
SCF iter   1: F=-87848.640932 eV  dr2=1.72e1  M=0.000 μB ∫|m|=2.607 μB
SCF iter   2: F=-87853.703526 eV  dr2=7.56e0  M=0.000 μB ∫|m|=1.897 μB
SCF iter   9: F=-87857.013090 eV  dr2=1.09e-5  M=0.000 μB ∫|m|=0.103 μB
SCF iter  16: F=-87857.013588 eV  dr2=1.03e-10  M=0.000 μB ∫|m|=0.000 μB
SCF converged after 16 iterations
Magnetization: 0.0000 μB (108.0000 up, 108.0000 down)
Absolute magnetization: 0.0000 μB (∫|ρ↑−ρ↓|, with the PAW one-centre terms)
E sigma→0 (E₀):  -87857.013588 eV

Our DFT code, spin-polarised r²SCAN, polymorph S4, seeded moments: opposed 2 (some lines and columns)
Crystal: 27 atoms, lattice volume = 820.908 Å³
Starting moments: Σ|m| = 27 μB on 27 of 27 sites
SCF iter   1: F=-87848.557432 eV  dr2=1.73e1  M=0.000 μB ∫|m|=2.411 μB
SCF iter   2: F=-87853.719528 eV  dr2=7.55e0  M=0.000 μB ∫|m|=1.749 μB
SCF iter   9: F=-87857.013161 eV  dr2=1.10e-5  M=0.000 μB ∫|m|=0.095 μB
SCF iter  16: F=-87857.013588 eV  dr2=1.03e-10  M=0.000 μB ∫|m|=0.000 μB
SCF converged after 16 iterations
Magnetization: 0.0000 μB (108.0000 up, 108.0000 down)
Absolute magnetization: 0.0000 μB (∫|ρ↑−ρ↓|, with the PAW one-centre terms)
E sigma→0 (E₀):  -87857.013588 eV

Our DFT code, spin-polarised r²SCAN, polymorph S5, seeded moments: parallel (some lines and columns)
Crystal: 54 atoms, lattice volume = 1707.216 Å³
Starting moments: Σ|m| = 54 μB on 54 of 54 sites
SCF iter   1: F=-175690.878769 eV  dr2=4.54e1  M=0.000 μB ∫|m|=3.957 μB
SCF iter   2: F=-175704.015896 eV  dr2=2.18e1  M=0.000 μB ∫|m|=2.705 μB
SCF iter   9: F=-175714.254741 eV  dr2=1.35e-4  M=0.000 μB ∫|m|=0.153 μB
SCF iter  16: F=-175714.255220 eV  dr2=1.44e-9  M=0.000 μB ∫|m|=0.000 μB
SCF converged after 16 iterations
Magnetization: 0.0000 μB (216.0000 up, 216.0000 down)
Absolute magnetization: 0.0001 μB (∫|ρ↑−ρ↓|, with the PAW one-centre terms)
E sigma→0 (E₀):  -175714.255220 eV

Our DFT code, spin-polarised r²SCAN, polymorph S5, seeded moments: opposed 1 (some lines and columns)
Crystal: 54 atoms, lattice volume = 1707.216 Å³
Starting moments: Σ|m| = 54 μB on 54 of 54 sites
SCF iter   1: F=-175690.085756 eV  dr2=4.57e1  M=0.000 μB ∫|m|=5.331 μB
SCF iter   2: F=-175703.740263 eV  dr2=2.18e1  M=0.000 μB ∫|m|=3.921 μB
SCF iter   9: F=-175714.254129 eV  dr2=1.26e-4  M=0.000 μB ∫|m|=0.212 μB
SCF iter  17: F=-175714.255220 eV  dr2=5.38e-10  M=0.000 μB ∫|m|=0.000 μB
SCF converged after 17 iterations
Magnetization: 0.0000 μB (216.0000 up, 216.0000 down)
Absolute magnetization: 0.0001 μB (∫|ρ↑−ρ↓|, with the PAW one-centre terms)
E sigma→0 (E₀):  -175714.255220 eV

Our DFT code, spin-polarised r²SCAN, polymorph S5, seeded moments: opposed 2 (some lines and columns)
Crystal: 54 atoms, lattice volume = 1707.216 Å³
Starting moments: Σ|m| = 54 μB on 54 of 54 sites
SCF iter   1: F=-175690.305677 eV  dr2=4.55e1  M=0.000 μB ∫|m|=4.963 μB
SCF iter   2: F=-175703.805254 eV  dr2=2.18e1  M=0.000 μB ∫|m|=3.645 μB
SCF iter   9: F=-175714.254253 eV  dr2=1.25e-4  M=0.000 μB ∫|m|=0.200 μB
SCF iter  17: F=-175714.255220 eV  dr2=5.59e-10  M=0.000 μB ∫|m|=0.000 μB
SCF converged after 17 iterations
Magnetization: 0.0000 μB (216.0000 up, 216.0000 down)
Absolute magnetization: 0.0001 μB (∫|ρ↑−ρ↓|, with the PAW one-centre terms)
E sigma→0 (E₀):  -175714.255220 eV

Our DFT code, spin-polarised r²SCAN, polymorph S6, seeded moments: parallel (some lines and columns)
Crystal: 54 atoms, lattice volume = 1690.599 Å³
Starting moments: Σ|m| = 54 μB on 54 of 54 sites
SCF iter   1: F=-175688.147127 eV  dr2=4.91e1  M=0.000 μB ∫|m|=3.962 μB
SCF iter   2: F=-175703.208832 eV  dr2=2.28e1  M=0.000 μB ∫|m|=2.676 μB
SCF iter   9: F=-175714.184903 eV  dr2=1.05e-4  M=0.000 μB ∫|m|=0.153 μB
SCF iter  16: F=-175714.185372 eV  dr2=7.16e-10  M=0.000 μB ∫|m|=0.000 μB
SCF converged after 16 iterations
Magnetization: 0.0000 μB (216.0000 up, 216.0000 down)
Absolute magnetization: 0.0001 μB (∫|ρ↑−ρ↓|, with the PAW one-centre terms)
E sigma→0 (E₀):  -175714.185372 eV

Our DFT code, spin-polarised r²SCAN, polymorph S6, seeded moments: opposed 1 (some lines and columns)
Crystal: 54 atoms, lattice volume = 1690.599 Å³
Starting moments: Σ|m| = 54 μB on 54 of 54 sites
SCF iter   1: F=-175687.597250 eV  dr2=4.90e1  M=0.000 μB ∫|m|=5.470 μB
SCF iter   2: F=-175702.977835 eV  dr2=2.27e1  M=0.000 μB ∫|m|=3.947 μB
SCF iter   9: F=-175714.184282 eV  dr2=9.08e-5  M=0.000 μB ∫|m|=0.213 μB
SCF iter  17: F=-175714.185372 eV  dr2=2.52e-10  M=0.000 μB ∫|m|=0.000 μB
SCF converged after 17 iterations
Magnetization: 0.0000 μB (216.0000 up, 216.0000 down)
Absolute magnetization: 0.0001 μB (∫|ρ↑−ρ↓|, with the PAW one-centre terms)
E sigma→0 (E₀):  -175714.185372 eV

Our DFT code, spin-polarised r²SCAN, polymorph S6, seeded moments: opposed 2 (some lines and columns)
Crystal: 54 atoms, lattice volume = 1690.599 Å³
Starting moments: Σ|m| = 54 μB on 54 of 54 sites
SCF iter   1: F=-175688.024297 eV  dr2=4.86e1  M=0.000 μB ∫|m|=4.969 μB
SCF iter   2: F=-175703.039126 eV  dr2=2.27e1  M=0.000 μB ∫|m|=3.601 μB
SCF iter   9: F=-175714.184436 eV  dr2=9.02e-5  M=0.000 μB ∫|m|=0.196 μB
SCF iter  17: F=-175714.185372 eV  dr2=2.23e-10  M=0.000 μB ∫|m|=0.000 μB
SCF converged after 17 iterations
Magnetization: 0.0000 μB (216.0000 up, 216.0000 down)
Absolute magnetization: 0.0001 μB (∫|ρ↑−ρ↓|, with the PAW one-centre terms)
E sigma→0 (E₀):  -175714.185372 eV

Our DFT code, spin-polarised r²SCAN, polymorph S7, seeded moments: parallel (some lines and columns)
Crystal: 54 atoms, lattice volume = 1753.336 Å³
Starting moments: Σ|m| = 54 μB on 54 of 54 sites
SCF iter   1: F=-175696.174643 eV  dr2=3.84e1  M=0.000 μB ∫|m|=3.926 μB
SCF iter   2: F=-175707.681394 eV  dr2=1.61e1  M=0.000 μB ∫|m|=2.675 μB
SCF iter   9: F=-175714.370706 eV  dr2=5.27e-5  M=0.000 μB ∫|m|=0.154 μB
SCF iter  16: F=-175714.371159 eV  dr2=4.60e-10  M=0.000 μB ∫|m|=0.000 μB
SCF converged after 16 iterations
Magnetization: 0.0000 μB (216.0000 up, 216.0000 down)
Absolute magnetization: 0.0001 μB (∫|ρ↑−ρ↓|, with the PAW one-centre terms)
E sigma→0 (E₀):  -175714.371159 eV

Our DFT code, spin-polarised r²SCAN, polymorph S7, seeded moments: opposed 1 (some lines and columns)
Crystal: 54 atoms, lattice volume = 1753.336 Å³
Starting moments: Σ|m| = 54 μB on 54 of 54 sites
SCF iter   1: F=-175695.770526 eV  dr2=3.83e1  M=0.000 μB ∫|m|=5.164 μB
SCF iter   2: F=-175707.325501 eV  dr2=1.62e1  M=0.000 μB ∫|m|=3.779 μB
SCF iter   9: F=-175714.370121 eV  dr2=5.28e-5  M=0.000 μB ∫|m|=0.210 μB
SCF iter  16: F=-175714.371159 eV  dr2=6.41e-10  M=0.000 μB ∫|m|=0.000 μB
SCF converged after 16 iterations
Magnetization: 0.0000 μB (216.0000 up, 216.0000 down)
Absolute magnetization: 0.0001 μB (∫|ρ↑−ρ↓|, with the PAW one-centre terms)
E sigma→0 (E₀):  -175714.371159 eV

Our DFT code, spin-polarised r²SCAN, polymorph S7, seeded moments: opposed 2 (some lines and columns)
Crystal: 54 atoms, lattice volume = 1753.336 Å³
Starting moments: Σ|m| = 54 μB on 54 of 54 sites
SCF iter   1: F=-175695.884192 eV  dr2=3.82e1  M=0.000 μB ∫|m|=4.830 μB
SCF iter   2: F=-175707.312429 eV  dr2=1.63e1  M=0.000 μB ∫|m|=3.521 μB
SCF iter   9: F=-175714.370251 eV  dr2=5.23e-5  M=0.000 μB ∫|m|=0.196 μB
SCF iter  16: F=-175714.371159 eV  dr2=6.12e-10  M=0.000 μB ∫|m|=0.000 μB
SCF converged after 16 iterations
Magnetization: 0.0000 μB (216.0000 up, 216.0000 down)
Absolute magnetization: 0.0001 μB (∫|ρ↑−ρ↓|, with the PAW one-centre terms)
E sigma→0 (E₀):  -175714.371159 eV

Our DFT code, spin-polarised r²SCAN, polymorph S8, seeded moments: parallel (some lines and columns)
Crystal: 54 atoms, lattice volume = 1707.274 Å³
Starting moments: Σ|m| = 54 μB on 54 of 54 sites
SCF iter   1: F=-175691.958380 eV  dr2=4.42e1  M=0.000 μB ∫|m|=3.929 μB
SCF iter   2: F=-175706.199107 eV  dr2=1.80e1  M=0.000 μB ∫|m|=2.644 μB
SCF iter   9: F=-175714.201418 eV  dr2=4.15e-5  M=0.000 μB ∫|m|=0.153 μB
SCF iter  16: F=-175714.201862 eV  dr2=2.65e-10  M=0.000 μB ∫|m|=0.000 μB
SCF converged after 16 iterations
Magnetization: 0.0000 μB (216.0000 up, 216.0000 down)
Absolute magnetization: 0.0000 μB (∫|ρ↑−ρ↓|, with the PAW one-centre terms)
E sigma→0 (E₀):  -175714.201862 eV

Our DFT code, spin-polarised r²SCAN, polymorph S8, seeded moments: opposed 1 (some lines and columns)
Crystal: 54 atoms, lattice volume = 1707.274 Å³
Starting moments: Σ|m| = 54 μB on 54 of 54 sites
SCF iter   1: F=-175691.440256 eV  dr2=4.41e1  M=0.000 μB ∫|m|=5.293 μB
SCF iter   2: F=-175705.841234 eV  dr2=1.81e1  M=0.000 μB ∫|m|=3.859 μB
SCF iter   9: F=-175714.200813 eV  dr2=4.22e-5  M=0.000 μB ∫|m|=0.211 μB
SCF iter  16: F=-175714.201862 eV  dr2=2.85e-10  M=0.000 μB ∫|m|=0.000 μB
SCF converged after 16 iterations
Magnetization: 0.0000 μB (216.0000 up, 216.0000 down)
Absolute magnetization: 0.0000 μB (∫|ρ↑−ρ↓|, with the PAW one-centre terms)
E sigma→0 (E₀):  -175714.201862 eV

Our DFT code, spin-polarised r²SCAN, polymorph S8, seeded moments: opposed 2 (some lines and columns)
Crystal: 54 atoms, lattice volume = 1707.274 Å³
Starting moments: Σ|m| = 54 μB on 54 of 54 sites
SCF iter   1: F=-175691.696015 eV  dr2=4.39e1  M=0.000 μB ∫|m|=4.970 μB
SCF iter   2: F=-175705.833490 eV  dr2=1.82e1  M=0.000 μB ∫|m|=3.596 μB
SCF iter   9: F=-175714.200957 eV  dr2=4.35e-5  M=0.000 μB ∫|m|=0.196 μB
SCF iter  16: F=-175714.201862 eV  dr2=2.81e-10  M=0.000 μB ∫|m|=0.000 μB
SCF converged after 16 iterations
Magnetization: 0.0000 μB (216.0000 up, 216.0000 down)
Absolute magnetization: 0.0000 μB (∫|ρ↑−ρ↓|, with the PAW one-centre terms)
E sigma→0 (E₀):  -175714.201862 eV
